# More states and competing phases in DFT: GeRh8Au3

DFT here is VASP in r²SCAN+rVV10.

S15, as DFT relaxed it:
I4mm; a 3.870, b 3.870, c 46.619, α 90.0, β 90.0, γ 90.0
Ge 2a 0.000 0.000 0.244
Ge 2a 0.500 0.500 0.324
Rh 2a 0.000 0.000 0.402
Rh 2a 0.000 0.000 0.323
Rh 4b 0.500 0.000 0.284
Rh 2a 0.000 0.000 0.482
Rh 4b 0.500 0.000 0.362
Rh 4b 0.500 0.000 0.021
Rh 4b 0.500 0.000 0.207
Rh 4b 0.500 0.000 0.442
Rh 2a 0.500 0.500 0.403
Rh 2a 0.500 0.500 0.483
Rh 2a 0.500 0.500 0.245
Au 2a 0.000 0.000 0.162
Au 4b 0.500 0.000 0.114
Au 2a 0.000 0.000 0.066
Au 2a 0.500 0.500 0.162
Au 2a 0.500 0.500 0.066
Ge has 12 neighbours at 2.58–2.74 Å; Rh has 12 neighbours at 2.58–2.86 Å; Au has 12 neighbours at 2.74–2.97 Å.

The relaxation of S15 on the coarser k-mesh, printed by the script:
step   energy/eV  volume/Å³  force/(eV/Å)  pressure/GPa  cycles
   1  -691.68089    348.012        0.3057          0.46      30
   2  -691.71995    349.208        0.0302        -0.069      25
   3  -691.71779    349.208        0.1121        -0.162      65
   4  -691.71985    349.033        0.0094         0.028      21

VASP's OSZICAR for S15, on the final 9×9×2 k-mesh:
DAV:   6    -0.182753932752E+04   -0.12946E+04   -0.26706E+04 45420   0.994E+02    0.221E+04
DAV:   7    -0.693587360107E+03    0.11340E+04   -0.74000E+03 38598   0.841E+02    0.222E+04
DAV:   8    -0.703748816342E+03   -0.10161E+02   -0.52643E+03 43944   0.332E+02    0.214E+04
DAV:   9    -0.903879286767E+03   -0.20013E+03   -0.27275E+03 44898   0.359E+02    0.220E+04
DAV:  10    -0.123992903319E+04   -0.33605E+03   -0.11600E+03 44250   0.263E+02    0.209E+04
DAV:  11    -0.102452475929E+04    0.21540E+03   -0.88456E+02 46014   0.226E+02    0.205E+04
DAV:  12    -0.818481329725E+03    0.20604E+03   -0.59040E+02 43251   0.149E+02    0.176E+04
DAV:  13    -0.128485061068E+04   -0.46637E+03   -0.93196E+02 40101   0.262E+02    0.121E+04
DAV:  14    -0.118053564922E+04    0.10431E+03   -0.16078E+03 40632   0.215E+02    0.704E+03
DAV:  15    -0.120574683597E+04   -0.25211E+02   -0.14693E+03 41856   0.170E+02    0.490E+03
DAV:  16    -0.110587782845E+04    0.99869E+02   -0.83907E+02 41541   0.123E+02    0.405E+03
DAV:  17    -0.110250262757E+04    0.33752E+01   -0.28495E+02 41613   0.104E+02    0.341E+03
DAV:  18    -0.112343664587E+04   -0.20934E+02   -0.31851E+02 41847   0.114E+02    0.187E+03
DAV:  19    -0.983957616649E+03    0.13948E+03   -0.26537E+02 42837   0.850E+01    0.729E+02
DAV:  20    -0.946443902135E+03    0.37514E+02   -0.81114E+01 42018   0.515E+01    0.442E+02
DAV:  21    -0.940731995830E+03    0.57119E+01   -0.45345E+01 39786   0.339E+01    0.401E+02
DAV:  22    -0.823753400110E+03    0.11698E+03   -0.41056E+01 41010   0.358E+01    0.263E+02
DAV:  23    -0.822307328089E+03    0.14461E+01   -0.34236E+01 40110   0.294E+01    0.263E+02
DAV:  24    -0.833409629473E+03   -0.11102E+02   -0.83586E+00 39030   0.155E+01    0.265E+02
DAV:  25    -0.822577831828E+03    0.10832E+02   -0.32875E+00 40335   0.715E+00    0.251E+02
DAV:  26    -0.805846039254E+03    0.16732E+02   -0.69012E+00 40596   0.154E+01    0.185E+02
DAV:  27    -0.766856095478E+03    0.38990E+02   -0.26510E+01 39786   0.202E+01    0.112E+02
DAV:  28    -0.733031983463E+03    0.33824E+02   -0.24857E+01 40587   0.272E+01    0.786E+01
DAV:  29    -0.733724478083E+03   -0.69249E+00   -0.63182E+00 39327   0.154E+01    0.735E+01
DAV:  30    -0.727685609316E+03    0.60389E+01   -0.34998E+00 39552   0.105E+01    0.739E+01
DAV:  31    -0.721784176905E+03    0.59014E+01   -0.38282E+00 41028   0.105E+01    0.769E+01
DAV:  32    -0.720109595510E+03    0.16746E+01   -0.14220E+00 40092   0.708E+00    0.723E+01
DAV:  33    -0.713567273629E+03    0.65423E+01   -0.36177E+00 41235   0.108E+01    0.729E+01
DAV:  34    -0.708992521714E+03    0.45748E+01   -0.21250E+00 41622   0.859E+00    0.630E+01
DAV:  35    -0.703125743081E+03    0.58668E+01   -0.38527E+00 40434   0.117E+01    0.718E+01
DAV:  36    -0.702679911524E+03    0.44583E+00   -0.12591E+00 40857   0.554E+00    0.679E+01
DAV:  37    -0.701935225168E+03    0.74469E+00   -0.39532E-01 39858   0.424E+00    0.689E+01
DAV:  38    -0.697446877487E+03    0.44883E+01   -0.17704E+00 38724   0.115E+01    0.678E+01
DAV:  39    -0.693541836123E+03    0.39050E+01   -0.28043E+00 42333   0.131E+01    0.613E+01
DAV:  40    -0.693441773939E+03    0.10006E+00   -0.98403E-01 41136   0.477E+00    0.595E+01
DAV:  41    -0.693235626132E+03    0.20615E+00   -0.10527E-01 42342   0.188E+00    0.588E+01
DAV:  42    -0.693023502001E+03    0.21212E+00   -0.11353E-01 39372   0.241E+00    0.568E+01
DAV:  43    -0.692331562631E+03    0.69194E+00   -0.41383E-01 40029   0.641E+00    0.441E+01
DAV:  44    -0.691896827228E+03    0.43474E+00   -0.54244E-01 41613   0.719E+00    0.385E+01
DAV:  45    -0.691803979912E+03    0.92847E-01   -0.36943E-01 41361   0.321E+00    0.340E+01
DAV:  46    -0.691808771991E+03   -0.47921E-02   -0.51413E-02 42513   0.141E+00    0.327E+01
DAV:  47    -0.692228670423E+03   -0.41990E+00   -0.98484E-01 38463   0.739E+00    0.196E+01
DAV:  48    -0.691941846301E+03    0.28682E+00   -0.22818E-01 39732   0.462E+00    0.152E+01
DAV:  49    -0.691766054670E+03    0.17579E+00   -0.51103E-01 38535   0.525E+00    0.662E+00
DAV:  50    -0.691778683642E+03   -0.12629E-01   -0.75310E-02 40704   0.244E+00    0.453E+00
DAV:  51    -0.691777575201E+03    0.11084E-02   -0.24475E-02 41964   0.105E+00    0.476E+00
DAV:  52    -0.691778747614E+03   -0.11724E-02   -0.77384E-02 37932   0.261E+00    0.219E+00
DAV:  53    -0.691766738525E+03    0.12009E-01   -0.20194E-02 39624   0.135E+00    0.162E+00
DAV:  54    -0.691766342786E+03    0.39574E-03   -0.82934E-03 42513   0.634E-01    0.113E+00
DAV:  55    -0.691766578096E+03   -0.23531E-03   -0.18018E-03 35844   0.372E-01    0.960E-01
DAV:  56    -0.691766164632E+03    0.41346E-03   -0.10493E-03 38256   0.329E-01    0.639E-01
DAV:  57    -0.691765647534E+03    0.51710E-03   -0.10054E-03 41253   0.283E-01    0.525E-01
DAV:  58    -0.691765335787E+03    0.31175E-03   -0.11715E-03 38193   0.268E-01    0.407E-01
DAV:  59    -0.691765171708E+03    0.16408E-03   -0.70942E-04 37887   0.313E-01    0.300E-01
DAV:  60    -0.691765169681E+03    0.20267E-05   -0.28316E-04 42405   0.108E-01    0.267E-01
DAV:  61    -0.691765129957E+03    0.39724E-04   -0.23110E-05 18231   0.515E-02    0.238E-01
DAV:  62    -0.691764999974E+03    0.12998E-03   -0.35041E-04 37923   0.161E-01    0.143E-01
DAV:  63    -0.691765019314E+03   -0.19340E-04   -0.65865E-05 33018   0.713E-02    0.148E-01
DAV:  64    -0.691765013562E+03    0.57529E-05   -0.19788E-05 17277   0.520E-02
   1 F= -.69176501E+03 E0= -.69171987E+03  d E =-.902908E-01

GeRh7, as DFT relaxed it:
Fm-3m; a 7.579, b 7.579, c 7.579, α 90.0, β 90.0, γ 90.0
Ge 4a 0.000 0.000 0.000
Rh 24d 0.000 0.250 0.750
Rh 4b 0.500 0.000 0.000
Ge has 12 neighbours at 2.68 Å; Rh has 12 neighbours at 2.68 Å.

The relaxation of GeRh7 on the coarser k-mesh, printed by the script:
step   energy/eV  volume/Å³  force/(eV/Å)  pressure/GPa  cycles
   1  -175.34261    109.949             0        -2.611       9
   2  -175.35226    108.853             0         0.088      14

VASP's OSZICAR for GeRh7, on the final 8×8×8 k-mesh:
       N       E                     dE             d eps       ncg     rms          rms(c)
DAV:   1    -0.175332474731E+03   -0.17533E+03   -0.19682E+00  6896   0.128E+01    0.456E+00
DAV:   2    -0.175738291673E+03   -0.40582E+00   -0.33347E+00  6832   0.185E+01    0.721E+00
DAV:   3    -0.175194330235E+03    0.54396E+00   -0.88685E-01  6960   0.110E+01    0.165E+00
DAV:   4    -0.175226701960E+03   -0.32372E-01   -0.14370E-01  7728   0.315E+00    0.103E+00
DAV:   5    -0.175223605758E+03    0.30962E-02   -0.12808E-02  6352   0.159E+00    0.553E-01
DAV:   6    -0.175223727925E+03   -0.12217E-03   -0.18438E-03  7104   0.346E-01    0.224E-01
DAV:   7    -0.175223676711E+03    0.51215E-04   -0.57632E-04  6336   0.385E-01    0.854E-02
DAV:   8    -0.175223689614E+03   -0.12903E-04   -0.89718E-05  6800   0.628E-02    0.306E-02
DAV:   9    -0.175223692698E+03   -0.30842E-05   -0.81002E-06  5376   0.217E-02    0.955E-03
DAV:  10    -0.175223692966E+03   -0.26799E-06   -0.25819E-06  3696   0.181E-02
   1 F= -.17522369E+03 E0= -.17520342E+03  d E =-.405488E-01

GeRh3, as DFT relaxed it:
P21/m; a 5.380, b 3.948, c 15.579, α 90.0, β 93.3, γ 90.0
Ge 2e 0.252 0.750 0.306
Ge 2e 0.650 0.250 0.198
Ge 2e 0.218 0.250 0.551
Rh 2e 0.397 0.750 0.143
Rh 2e 0.504 0.250 0.354
Rh 2e 0.795 0.750 0.287
Rh 2e 0.668 0.250 0.534
Rh 2e 0.125 0.250 0.218
Rh 2e 0.901 0.750 0.119
Rh 2e 0.634 0.250 0.038
Rh 2e 0.137 0.250 0.046
Rh 2e 0.989 0.750 0.602
Ge has 9 or 10 neighbours at 2.45–2.95 Å; Rh has 12 or 13 neighbours at 2.45–3.00 Å.

The relaxation of GeRh3 on the coarser k-mesh, printed by the script:
step   energy/eV  volume/Å³  force/(eV/Å)  pressure/GPa  cycles
   1  -501.31375    330.046        0.2341        -0.501      26
   2  -501.33668    329.629         0.031         0.342      18
   3   -501.3376     330.05        0.0122         0.265      17
   4  -501.33689    330.739        0.0092        -0.284      17
   5  -501.33752     330.37         0.002         -0.13      20

VASP's OSZICAR for GeRh3, on the final 9×6×2 k-mesh:
       N       E                     dE             d eps       ncg     rms          rms(c)
DAV:   1    -0.116592180247E+04   -0.11659E+04   -0.79965E+02 32656   0.365E+02    0.253E+02
DAV:   2    -0.308051514329E+04   -0.19146E+04   -0.26427E+04 32064   0.379E+02    0.457E+02
DAV:   3    -0.379301752096E+03    0.27012E+04   -0.75969E+03 24832   0.646E+02    0.243E+02
DAV:   4    -0.463137597199E+03   -0.83836E+02   -0.29811E+03 27424   0.217E+02    0.855E+01
DAV:   5    -0.499417150061E+03   -0.36280E+02   -0.11861E+03 27376   0.180E+02    0.766E+01
DAV:   6    -0.504282816075E+03   -0.48657E+01   -0.23384E+02 27608   0.933E+01    0.665E+01
DAV:   7    -0.505190919237E+03   -0.90810E+00   -0.32883E+01 28992   0.278E+01    0.605E+01
DAV:   8    -0.508342207306E+03   -0.31513E+01   -0.89520E+00 27048   0.204E+01    0.547E+01
DAV:   9    -0.510210028684E+03   -0.18678E+01   -0.29747E+00 29448   0.667E+00    0.575E+01
DAV:  10    -0.509005809428E+03    0.12042E+01   -0.95262E-01 29912   0.639E+00    0.525E+01
DAV:  11    -0.506164439132E+03    0.28414E+01   -0.19467E+00 28864   0.535E+00    0.444E+01
DAV:  12    -0.503744618864E+03    0.24198E+01   -0.45325E+00 30080   0.105E+01    0.300E+01
DAV:  13    -0.502788361358E+03    0.95626E+00   -0.20492E+00 28488   0.788E+00    0.266E+01
DAV:  14    -0.502963918014E+03   -0.17556E+00   -0.36605E-01 26464   0.368E+00    0.265E+01
DAV:  15    -0.502745628025E+03    0.21829E+00   -0.76095E-02 25672   0.210E+00    0.259E+01
DAV:  16    -0.502820038992E+03   -0.74411E-01   -0.20977E-02 30712   0.844E-01    0.265E+01
DAV:  17    -0.502712949610E+03    0.10709E+00   -0.10177E-02 32112   0.675E-01    0.259E+01
DAV:  18    -0.501566030280E+03    0.11469E+01   -0.13469E+00 29032   0.748E+00    0.160E+01
DAV:  19    -0.501713599271E+03   -0.14757E+00   -0.26098E-01 25256   0.237E+00    0.156E+01
DAV:  20    -0.501596595249E+03    0.11700E+00   -0.98408E-01 31376   0.443E+00    0.124E+01
DAV:  21    -0.502030245372E+03   -0.43365E+00   -0.12737E+00 32480   0.545E+00    0.129E+01
DAV:  22    -0.502145861076E+03   -0.11562E+00   -0.31789E-01 30640   0.330E+00    0.119E+01
DAV:  23    -0.501572699729E+03    0.57316E+00   -0.66067E-01 29720   0.438E+00    0.873E+00
DAV:  24    -0.501527762207E+03    0.44938E-01   -0.23060E-01 27072   0.229E+00    0.658E+00
DAV:  25    -0.501559279712E+03   -0.31518E-01   -0.20817E-02 28104   0.110E+00    0.632E+00
DAV:  26    -0.501661467334E+03   -0.10219E+00   -0.82014E-02 27856   0.213E+00    0.618E+00
DAV:  27    -0.501630809901E+03    0.30657E-01   -0.18077E-02 25208   0.833E-01    0.573E+00
DAV:  28    -0.501573600271E+03    0.57210E-01   -0.34145E-02 30048   0.126E+00    0.452E+00
DAV:  29    -0.501507194920E+03    0.66405E-01   -0.52404E-02 30960   0.112E+00    0.339E+00
DAV:  30    -0.501493909221E+03    0.13286E-01   -0.13000E-02 29280   0.531E-01    0.291E+00
DAV:  31    -0.501474038874E+03    0.19870E-01   -0.84582E-03 31600   0.436E-01    0.243E+00
DAV:  32    -0.501464517419E+03    0.95215E-02   -0.54555E-03 29784   0.400E-01    0.198E+00
DAV:  33    -0.501453399862E+03    0.11118E-01   -0.65421E-03 30152   0.503E-01    0.150E+00
DAV:  34    -0.501440785548E+03    0.12614E-01   -0.17910E-02 30736   0.691E-01    0.749E-01
DAV:  35    -0.501441313748E+03   -0.52820E-03   -0.28153E-03 25552   0.250E-01    0.625E-01
DAV:  36    -0.501439936247E+03    0.13775E-02   -0.90472E-04 30112   0.161E-01    0.484E-01
DAV:  37    -0.501438728399E+03    0.12078E-02   -0.25533E-03 29120   0.307E-01    0.184E-01
DAV:  38    -0.501438906543E+03   -0.17814E-03   -0.51765E-04 25272   0.124E-01    0.177E-01
DAV:  39    -0.501438909209E+03   -0.26663E-05   -0.84174E-05 23504   0.725E-02    0.189E-01
DAV:  40    -0.501438887964E+03    0.21245E-04   -0.37944E-05 17704   0.440E-02    0.150E-01
DAV:  41    -0.501438781550E+03    0.10641E-03   -0.18158E-04 11080   0.704E-02    0.620E-02
DAV:  42    -0.501438784956E+03   -0.34062E-05   -0.71966E-05 16712   0.353E-02
   1 F= -.50143878E+03 E0= -.50137668E+03  d E =-.124213E+00

Ge3Rh5, as DFT relaxed it:
Pbam; a 5.460, b 10.448, c 3.941, α 90.0, β 90.0, γ 90.0
Ge 4h 0.905 0.845 0.500
Ge 2c 0.500 0.000 0.000
Rh 4g 0.343 0.215 0.000
Rh 4h 0.835 0.608 0.500
Rh 2a 0.000 0.000 0.000
Ge has 8 neighbours at 2.40–2.76 Å; Rh has 11 to 14 neighbours at 2.40–3.10 Å.

The relaxation of Ge3Rh5 on the coarser k-mesh, printed by the script:
step   energy/eV  volume/Å³  force/(eV/Å)  pressure/GPa  cycles
   1  -317.95152    227.308         0.301        -2.648      15
   2  -317.99088    224.608        0.0111         0.085      13
   3  -317.99088    224.671        0.0048         0.116      14
   4  -317.99073     224.87        0.0135        -0.101      16
   5  -317.99089    224.792        0.0014         0.089      14

VASP's OSZICAR for Ge3Rh5, on the final 9×6×3 k-mesh:
       N       E                     dE             d eps       ncg     rms          rms(c)
DAV:   1    -0.318048577996E+03   -0.31805E+03   -0.37293E+00 15028   0.169E+01    0.321E+00
DAV:   2    -0.318030499057E+03    0.18079E-01   -0.46501E-01 17384   0.823E+00    0.181E+00
DAV:   3    -0.318027687909E+03    0.28111E-02   -0.97946E-02 20144   0.365E+00    0.147E+00
DAV:   4    -0.318021390498E+03    0.62974E-02   -0.22054E-02 17360   0.195E+00    0.116E+00
DAV:   5    -0.318022010265E+03   -0.61977E-03   -0.86567E-03 16888   0.959E-01    0.586E-01
DAV:   6    -0.318023652197E+03   -0.16419E-02   -0.76968E-03 18744   0.113E+00    0.430E-01
DAV:   7    -0.318021508558E+03    0.21436E-02   -0.35543E-03 17960   0.832E-01    0.117E-01
DAV:   8    -0.318021702915E+03   -0.19436E-03   -0.10919E-03 18288   0.197E-01    0.659E-02
DAV:   9    -0.318021722084E+03   -0.19169E-04   -0.69431E-05 16848   0.469E-02    0.511E-02
DAV:  10    -0.318021724129E+03   -0.20446E-05   -0.36927E-06  7400   0.213E-02
   1 F= -.31802172E+03 E0= -.31799767E+03  d E =-.481173E-01
